# HSE06 under pressure for S1: Ba2Ge3Br16

Its self-consistent runs, the preliminary ones and those for corrections included. Energies and band edges depend on the cutoff and k-points, and different programs and functionals share no zero. A gap that is reported also takes in k-points off these meshes
| Program | Functional | Cutoff (eV) | Cell | Å³/atom | k-points | Energy (eV) | Band edges on its mesh (eV) | Pressure (GPa) | Largest force (eV/Å) |
| --- | --- | --- | --- | --- | --- | --- | --- | --- | --- |
| Our DFT code | r2scan+rvv10 | 500 | Ba4Ge6Br32 | 35.648 | 18 | −139035.55815 | 1.5792 4.2405 | −0.048 | 0.0009 |
| Our DFT code | r2scan+rvv10 | 500 | Ba4Ge6Br32 | 36.006 | 18 | −139035.54469 | 1.4903 4.1561 | −0.157 | 0.0010 |
| Our DFT code | r2scan+rvv10 | 500 | Ba4Ge6Br32 | 36.006 | 18 | −139035.54591 | 1.4904 4.1666 | −0.141 | 0.0007 |
| Our DFT code | r2scan+rvv10 | 500 | Ba4Ge6Br32 | 36.006 | 18 | −139035.54745 | 1.4924 4.1598 | −0.134 | 0.0016 |
| Our DFT code | r2scan+rvv10 | 500 | Ba4Ge6Br32 | 35.648 | 18 | −139035.55515 | 1.5821 4.2405 | −0.047 | 0.0009 |
| Our DFT code | r2scan+rvv10 | 500 | Ba4Ge6Br32 | 35.648 | 18 | −139035.55148 | 1.6001 4.2369 | −0.053 | 0.0014 |
| Our DFT code | r2scan+rvv10 | 500 | Ba4Ge6Br32 | 35.648 | 18 | −139035.55122 | 1.5831 4.2388 | −0.047 | 0.0019 |
| Our DFT code | r2scan+rvv10 | 500 | Ba4Ge6Br32 | 34.942 | 18 | −139035.54768 | 1.7723 4.4019 | 0.164 | 0.0005 |
| Our DFT code | r2scan+rvv10 | 500 | Ba4Ge6Br32 | 36.368 | 18 | −139035.53195 | 1.3992 4.0841 | −0.228 | 0.0003 |
| Our DFT code | hse06 | 500 | Ba4Ge6Br32 | 35.648 | 3 | −138760.40237 | 1.1826 4.5903 |  |  |
| Our DFT code | r2scan+rvv10 | 500 | Ba4Ge6Br32 | 34.942 | 5 | −139035.54722 | 1.7724 4.4019 |  |  |
| Our DFT code | r2scan+rvv10 | 500 | Ba4Ge6Br32 | 35.648 | 5 | −139035.55780 | 1.5793 4.2405 |  |  |
| Our DFT code | r2scan+rvv10 | 500 | Ba4Ge6Br32 | 36.368 | 5 | −139035.53162 | 1.3983 4.0841 |  |  |
| Our DFT code | hse06 | 500 | Ba4Ge6Br32 | 34.942 | 3 | −138760.19244 | 1.3907 4.7579 |  |  |
| Our DFT code | hse06 | 500 | Ba4Ge6Br32 | 35.648 | 3 | −138760.41055 | 1.1960 4.5985 |  |  |
| Our DFT code | hse06 | 500 | Ba4Ge6Br32 | 36.368 | 3 | −138760.59024 | 1.0083 4.4437 |  |  |
